# A search for the first reaction for S6: Tl4Bi3Sb13

Its self-consistent runs, the preliminary ones and those for corrections included. Energies and band edges depend on the cutoff and k-points, and different programs and functionals share no zero
| Program | Functional | Cutoff (eV) | Cell | Å³/atom | k-points | Energy (eV) | Pressure (GPa) | Largest force (eV/Å) |
| --- | --- | --- | --- | --- | --- | --- | --- | --- |
| VASP | r2scan+rvv10 (spin) | 500 | Sb1Bi1 | 33.947 | 13 | −83.26436 |  | 0.1441 |
| VASP | r2scan+rvv10 | 600 | Sb1Bi1 | 33.571 | 13 | −83.28290 | 0.007 | 0.0181 |
| VASP | r2scan+rvv10 | 600 | Sb1Bi1 | 33.571 | 44 | −83.22922 | 0.111 | 0.2502 |
| VASP | r2scan+rvv10 | 600 | Sb1Bi1 | 33.233 | 44 | −83.23636 | −0.015 | 0.0023 |
| VASP | r2scan+rvv10 (spin) | 500 | Tl6Sb2 | 32.352 | 9 | −366.47746 |  | 0.0326 |
| VASP | r2scan+rvv10 | 600 | Tl6Sb2 | 30.336 | 9 | −366.65388 | 0.043 | 0.0132 |
| VASP | r2scan+rvv10 | 600 | Tl6Sb2 | 30.336 | 40 | −366.58746 | 0.023 | 0.0115 |
| VASP | r2scan+rvv10 (spin) | 500 | Cu4Sb2 | 16.087 | 12 | −92.74366 |  | 0.0956 |
| VASP | r2scan+rvv10 | 600 | Cu4Sb2 | 15.935 | 16 | −92.66393 | 0.114 | 0.0171 |
| VASP | r2scan+rvv10 (spin) | 500 | Cu4Sb2 | 15.935 | 39 | −92.69478 |  | 0.0572 |
| VASP | r2scan+rvv10 | 500 | Cu4Sb2 | 15.935 | 39 | −92.69485 |  | 0.0584 |
| VASP | r2scan+rvv10 | 600 | Cu4Sb2 | 15.935 | 60 | −92.70028 | −0.064 | 0.0496 |
| VASP | r2scan+rvv10 (spin) | 500 | Sb11Bi1 | 31.934 | 8 | −336.37025 |  | 0.1683 |
| VASP | r2scan+rvv10 | 600 | Sb11Bi1 | 31.731 | 8 | −336.43074 | −0.032 | 0.0212 |
| VASP | r2scan+rvv10 | 600 | Sb11Bi1 | 31.731 | 24 | −336.41964 | −0.127 | 0.1569 |
| VASP | r2scan+rvv10 | 600 | Sb11Bi1 | 31.731 | 46 | −336.48697 | −0.157 | 0.1338 |
| VASP | r2scan+rvv10 | 600 | Sb11Bi1 | 31.342 | 46 | −336.51599 | −0.066 | 0.0127 |
| VASP | r2scan+rvv10 (spin) | 500 | Bi6Sb4 | 34.789 | 8 | −448.69453 |  | 0.1855 |
| VASP | r2scan+rvv10 | 600 | Bi6Sb4 | 33.367 | 8 | −448.97139 | 0.031 | 0.0186 |
| VASP | r2scan+rvv10 | 600 | Bi6Sb4 | 33.380 | 8 | −448.97145 | 0.038 | 0.0106 |
| VASP | r2scan+rvv10 | 600 | Bi6Sb4 | 33.380 | 24 | −448.43006 | 0.116 | 0.2086 |
| VASP | r2scan+rvv10 | 600 | Bi6Sb4 | 33.717 | 24 | −448.57263 | 0.048 | 0.0190 |
| VASP | r2scan+rvv10 (spin) | 500 | Sb2Tl4 | 32.585 | 9 | −261.19098 |  | 0.1098 |
| VASP | r2scan+rvv10 | 600 | Sb2Tl4 | 31.508 | 9 | −261.26289 | 0.011 | 0.0140 |
| VASP | r2scan+rvv10 | 600 | Sb2Tl4 | 31.862 | 15 | −261.24005 | −0.010 | 0.0012 |
| VASP | r2scan+rvv10 | 600 | Sb2Tl4 | 31.525 | 9 | −261.26275 | 0.066 | 0.0154 |
| VASP | r2scan+rvv10 | 600 | Sb2Tl4 | 31.824 | 15 | −261.23956 | 0.000 | 0.0151 |
| VASP | r2scan+rvv10 | 600 | Sb2Tl4 | 31.528 | 9 | −261.26301 | −0.006 | 0.0058 |
| VASP | r2scan+rvv10 | 600 | Sb2Tl4 | 31.625 | 69 | −261.26503 | −0.006 | 0.0086 |
| VASP | r2scan+rvv10 | 600 | Sb2Tl4 | 31.625 | 69 | −261.26504 | 0.006 | 0.0082 |
| VASP | r2scan+rvv10 (spin) | 500 | Bi8Sb4 | 35.161 | 7 | −564.42880 |  | 0.1043 |
| VASP | r2scan+rvv10 | 600 | Bi8Sb4 | 33.910 | 7 | −564.65318 | −0.038 | 0.0221 |
| VASP | r2scan+rvv10 | 600 | Bi8Sb4 | 33.870 | 7 | −564.65317 | −0.005 | 0.0098 |
| VASP | r2scan+rvv10 | 600 | Bi8Sb4 | 33.870 | 22 | −564.18102 | 0.103 | 0.1624 |
| VASP | r2scan+rvv10 | 600 | Bi8Sb4 | 34.200 | 22 | −564.31997 | −0.031 | 0.0161 |
| VASP | r2scan+rvv10 (spin) | 500 | Tl12Bi3Sb1 | 31.162 | 6 | −830.12433 |  | 0.1860 |
| VASP | r2scan+rvv10 | 600 | Tl12Bi3Sb1 | 29.971 | 6 | −830.85238 | −0.009 | 0.0197 |
| VASP | r2scan+rvv10 | 600 | Tl12Bi3Sb1 | 29.971 | 20 | −830.41994 | 0.160 | 0.0234 |
| VASP | r2scan+rvv10 (spin) | 500 | Tl9Bi2Sb1 | 31.111 | 6 | −614.73588 |  | 0.1632 |
| VASP | r2scan+rvv10 | 600 | Tl9Bi2Sb1 | 30.003 | 6 | −615.00849 | −0.008 | 0.0035 |
| VASP | r2scan+rvv10 | 600 | Tl9Bi2Sb1 | 30.003 | 24 | −614.74228 | 0.035 | 0.0141 |
| VASP | r2scan+rvv10 (spin) | 500 | Tl6Bi1Sb1 | 30.788 | 6 | −398.74693 |  | 0.0325 |
| VASP | r2scan+rvv10 | 600 | Tl6Bi1Sb1 | 29.741 | 9 | −399.11216 | 0.065 | 0.0045 |
| VASP | r2scan+rvv10 | 600 | Tl6Bi1Sb1 | 29.741 | 30 | −398.94288 | 0.163 | 0.0418 |
